# Tests for magnetic moments: Be6Si2SeCl24

The nominal charges in Be6Si2SeCl24 are Be +2, Si +4, Se +4 and Cl -1.

Our DFT code, spin-polarised r²SCAN, polymorph S12, seeded moments: parallel (some lines and columns)
Crystal: 33 atoms, lattice volume = 823.426 Å³
Starting moments: Σ|m| = 33 μB on 33 of 33 sites
SCF iter   1: F=-33360.802688 eV  dr2=1.33e1  M=0.000 μB ∫|m|=2.318 μB
SCF iter   2: F=-33364.160244 eV  dr2=5.31e0  M=0.000 μB ∫|m|=1.824 μB
SCF iter  10: F=-33366.166042 eV  dr2=3.89e-6  M=0.000 μB ∫|m|=0.062 μB
SCF iter  18: F=-33366.166219 eV  dr2=5.72e-12  M=0.000 μB ∫|m|=0.000 μB
SCF converged after 18 iterations
Magnetization: 0.0000 μB (102.0000 up, 102.0000 down)
Absolute magnetization: 0.0000 μB (∫|ρ↑−ρ↓|, with the PAW one-centre terms)
E sigma→0 (E₀):  -33366.166219 eV

Our DFT code, spin-polarised r²SCAN, polymorph S12, seeded moments: opposed 1 (some lines and columns)
Crystal: 33 atoms, lattice volume = 823.426 Å³
Starting moments: Σ|m| = 33 μB on 33 of 33 sites
SCF iter   1: F=-33359.682752 eV  dr2=1.35e1  M=0.000 μB ∫|m|=4.907 μB
SCF iter   2: F=-33363.610029 eV  dr2=5.33e0  M=0.000 μB ∫|m|=3.974 μB
SCF iter  10: F=-33366.166139 eV  dr2=1.39e-5  M=0.000 μB ∫|m|=0.036 μB
SCF iter  19: F=-33366.166219 eV  dr2=9.14e-12  M=0.000 μB ∫|m|=0.000 μB
SCF converged after 19 iterations
Magnetization: 0.0000 μB (102.0000 up, 102.0000 down)
Absolute magnetization: 0.0000 μB (∫|ρ↑−ρ↓|, with the PAW one-centre terms)
E sigma→0 (E₀):  -33366.166219 eV

Our DFT code, spin-polarised r²SCAN, polymorph S12, seeded moments: opposed 2 (some lines and columns)
Crystal: 33 atoms, lattice volume = 823.426 Å³
Starting moments: Σ|m| = 33 μB on 33 of 33 sites
SCF iter   1: F=-33359.924638 eV  dr2=1.35e1  M=0.000 μB ∫|m|=4.223 μB
SCF iter   2: F=-33363.733755 eV  dr2=5.31e0  M=0.000 μB ∫|m|=3.434 μB
SCF iter  10: F=-33366.166068 eV  dr2=1.71e-5  M=0.000 μB ∫|m|=0.050 μB
SCF iter  19: F=-33366.166219 eV  dr2=8.34e-12  M=0.000 μB ∫|m|=0.000 μB
SCF converged after 19 iterations
Magnetization: 0.0000 μB (102.0000 up, 102.0000 down)
Absolute magnetization: 0.0000 μB (∫|ρ↑−ρ↓|, with the PAW one-centre terms)
E sigma→0 (E₀):  -33366.166219 eV

Our DFT code, spin-polarised r²SCAN, polymorph S15, seeded moments: parallel (some lines and columns)
Crystal: 33 atoms, lattice volume = 861.203 Å³
Starting moments: Σ|m| = 33 μB on 33 of 33 sites
SCF iter   1: F=-33360.452727 eV  dr2=1.39e1  M=0.000 μB ∫|m|=2.285 μB
SCF iter   2: F=-33364.084334 eV  dr2=5.49e0  M=0.000 μB ∫|m|=1.792 μB
SCF iter  10: F=-33366.229980 eV  dr2=2.37e-6  M=0.000 μB ∫|m|=0.033 μB
SCF iter  18: F=-33366.230032 eV  dr2=3.32e-12  M=0.000 μB ∫|m|=0.000 μB
SCF converged after 18 iterations
Magnetization: 0.0000 μB (102.0000 up, 102.0000 down)
Absolute magnetization: 0.0000 μB (∫|ρ↑−ρ↓|, with the PAW one-centre terms)
E sigma→0 (E₀):  -33366.230032 eV

Our DFT code, spin-polarised r²SCAN, polymorph S15, seeded moments: opposed 1 (some lines and columns)
Crystal: 33 atoms, lattice volume = 861.203 Å³
Starting moments: Σ|m| = 33 μB on 33 of 33 sites
SCF iter   1: F=-33359.450889 eV  dr2=1.41e1  M=0.000 μB ∫|m|=4.597 μB
SCF iter   2: F=-33363.591878 eV  dr2=5.51e0  M=0.000 μB ∫|m|=3.704 μB
SCF iter  10: F=-33366.229978 eV  dr2=4.89e-6  M=0.000 μB ∫|m|=0.031 μB
SCF iter  18: F=-33366.230032 eV  dr2=5.17e-12  M=0.000 μB ∫|m|=0.000 μB
SCF converged after 18 iterations
Magnetization: 0.0000 μB (102.0000 up, 102.0000 down)
Absolute magnetization: 0.0000 μB (∫|ρ↑−ρ↓|, with the PAW one-centre terms)
E sigma→0 (E₀):  -33366.230032 eV

Our DFT code, spin-polarised r²SCAN, polymorph S15, seeded moments: opposed 2 (some lines and columns)
Crystal: 33 atoms, lattice volume = 861.203 Å³
Starting moments: Σ|m| = 33 μB on 33 of 33 sites
SCF iter   1: F=-33359.729742 eV  dr2=1.40e1  M=0.000 μB ∫|m|=4.092 μB
SCF iter   2: F=-33363.662535 eV  dr2=5.52e0  M=0.000 μB ∫|m|=3.322 μB
SCF iter  10: F=-33366.229979 eV  dr2=6.44e-6  M=0.000 μB ∫|m|=0.030 μB
SCF iter  18: F=-33366.230032 eV  dr2=5.79e-12  M=0.000 μB ∫|m|=0.000 μB
SCF converged after 18 iterations
Magnetization: 0.0000 μB (102.0000 up, 102.0000 down)
Absolute magnetization: 0.0001 μB (∫|ρ↑−ρ↓|, with the PAW one-centre terms)
E sigma→0 (E₀):  -33366.230032 eV

Our DFT code, spin-polarised r²SCAN, polymorph F1 (state F1-1), seeded moments: parallel (some lines and columns)
Crystal: 33 atoms, lattice volume = 779.082 Å³
Starting moments: Σ|m| = 33 μB on 33 of 33 sites
SCF iter   1: F=-33360.750160 eV  dr2=1.34e1  M=0.000 μB ∫|m|=2.249 μB
SCF iter   2: F=-33363.877836 eV  dr2=5.77e0  M=0.000 μB ∫|m|=1.759 μB
SCF iter   9: F=-33366.087114 eV  dr2=1.32e-5  M=0.000 μB ∫|m|=0.115 μB
SCF iter  17: F=-33366.087734 eV  dr2=5.71e-11  M=0.000 μB ∫|m|=0.000 μB
SCF converged after 17 iterations
Magnetization: 0.0000 μB (102.0000 up, 102.0000 down)
Absolute magnetization: 0.0001 μB (∫|ρ↑−ρ↓|, with the PAW one-centre terms)
E sigma→0 (E₀):  -33366.087734 eV

Our DFT code, spin-polarised r²SCAN, polymorph F1 (state F1-1), seeded moments: opposed 1 (some lines and columns)
Crystal: 33 atoms, lattice volume = 779.082 Å³
Starting moments: Σ|m| = 33 μB on 33 of 33 sites
SCF iter   1: F=-33359.738303 eV  dr2=1.36e1  M=0.000 μB ∫|m|=4.634 μB
SCF iter   2: F=-33363.362038 eV  dr2=5.78e0  M=0.000 μB ∫|m|=3.765 μB
SCF iter  10: F=-33366.087688 eV  dr2=5.92e-6  M=0.000 μB ∫|m|=0.028 μB
SCF iter  18: F=-33366.087734 eV  dr2=1.12e-11  M=0.000 μB ∫|m|=0.000 μB
SCF converged after 18 iterations
Magnetization: 0.0000 μB (102.0000 up, 102.0000 down)
Absolute magnetization: 0.0001 μB (∫|ρ↑−ρ↓|, with the PAW one-centre terms)
E sigma→0 (E₀):  -33366.087734 eV

Our DFT code, spin-polarised r²SCAN, polymorph F1 (state F1-1), seeded moments: opposed 2 (some lines and columns)
Crystal: 33 atoms, lattice volume = 779.082 Å³
Starting moments: Σ|m| = 33 μB on 33 of 33 sites
SCF iter   1: F=-33359.937139 eV  dr2=1.35e1  M=0.000 μB ∫|m|=4.201 μB
SCF iter   2: F=-33363.435240 eV  dr2=5.79e0  M=0.000 μB ∫|m|=3.419 μB
SCF iter  10: F=-33366.087684 eV  dr2=3.82e-6  M=0.000 μB ∫|m|=0.029 μB
SCF iter  18: F=-33366.087734 eV  dr2=1.56e-11  M=0.000 μB ∫|m|=0.000 μB
SCF converged after 18 iterations
Magnetization: 0.0000 μB (102.0000 up, 102.0000 down)
Absolute magnetization: 0.0001 μB (∫|ρ↑−ρ↓|, with the PAW one-centre terms)
E sigma→0 (E₀):  -33366.087734 eV

Our DFT code, spin-polarised r²SCAN, polymorph S10, seeded moments: parallel (some lines and columns)
Crystal: 33 atoms, lattice volume = 806.750 Å³
Starting moments: Σ|m| = 33 μB on 33 of 33 sites
SCF iter   1: F=-33361.292796 eV  dr2=1.23e1  M=0.000 μB ∫|m|=2.294 μB
SCF iter   2: F=-33364.289829 eV  dr2=5.00e0  M=0.000 μB ∫|m|=1.813 μB
SCF iter  10: F=-33366.109944 eV  dr2=2.69e-6  M=0.000 μB ∫|m|=0.054 μB
SCF iter  18: F=-33366.110075 eV  dr2=3.09e-12  M=0.000 μB ∫|m|=0.000 μB
SCF converged after 18 iterations
Magnetization: 0.0000 μB (102.0000 up, 102.0000 down)
Absolute magnetization: 0.0000 μB (∫|ρ↑−ρ↓|, with the PAW one-centre terms)
E sigma→0 (E₀):  -33366.110075 eV

Our DFT code, spin-polarised r²SCAN, polymorph S10, seeded moments: opposed 1 (some lines and columns)
Crystal: 33 atoms, lattice volume = 806.750 Å³
Starting moments: Σ|m| = 33 μB on 33 of 33 sites
SCF iter   1: F=-33360.394074 eV  dr2=1.24e1  M=0.000 μB ∫|m|=4.593 μB
SCF iter   2: F=-33363.785527 eV  dr2=5.03e0  M=0.000 μB ∫|m|=3.725 μB
SCF iter  10: F=-33366.109939 eV  dr2=8.27e-6  M=0.000 μB ∫|m|=0.050 μB
SCF iter  18: F=-33366.110075 eV  dr2=2.75e-11  M=0.000 μB ∫|m|=0.000 μB
SCF converged after 18 iterations
Magnetization: 0.0000 μB (102.0000 up, 102.0000 down)
Absolute magnetization: 0.0001 μB (∫|ρ↑−ρ↓|, with the PAW one-centre terms)
E sigma→0 (E₀):  -33366.110075 eV

Our DFT code, spin-polarised r²SCAN, polymorph S10, seeded moments: opposed 2 (some lines and columns)
Crystal: 33 atoms, lattice volume = 806.750 Å³
Starting moments: Σ|m| = 33 μB on 33 of 33 sites
SCF iter   1: F=-33360.485110 eV  dr2=1.24e1  M=0.000 μB ∫|m|=4.214 μB
SCF iter   2: F=-33363.843525 eV  dr2=5.01e0  M=0.000 μB ∫|m|=3.432 μB
SCF iter  10: F=-33366.109972 eV  dr2=6.84e-6  M=0.000 μB ∫|m|=0.042 μB
SCF iter  18: F=-33366.110075 eV  dr2=1.18e-11  M=0.000 μB ∫|m|=0.000 μB
SCF converged after 18 iterations
Magnetization: 0.0000 μB (102.0000 up, 102.0000 down)
Absolute magnetization: 0.0001 μB (∫|ρ↑−ρ↓|, with the PAW one-centre terms)
E sigma→0 (E₀):  -33366.110075 eV

Our DFT code, spin-polarised r²SCAN, polymorph S11, seeded moments: parallel (some lines and columns)
Crystal: 33 atoms, lattice volume = 884.245 Å³
Starting moments: Σ|m| = 33 μB on 33 of 33 sites
SCF iter   1: F=-33360.959013 eV  dr2=1.30e1  M=0.000 μB ∫|m|=2.191 μB
SCF iter   2: F=-33364.214619 eV  dr2=5.32e0  M=0.000 μB ∫|m|=1.745 μB
SCF iter   9: F=-33366.260677 eV  dr2=1.82e-5  M=0.000 μB ∫|m|=0.116 μB
SCF iter  17: F=-33366.261299 eV  dr2=8.34e-11  M=0.000 μB ∫|m|=0.000 μB
SCF converged after 17 iterations
Magnetization: 0.0000 μB (102.0000 up, 102.0000 down)
Absolute magnetization: 0.0001 μB (∫|ρ↑−ρ↓|, with the PAW one-centre terms)
E sigma→0 (E₀):  -33366.261299 eV

Our DFT code, spin-polarised r²SCAN, polymorph S11, seeded moments: opposed 1 (some lines and columns)
Crystal: 33 atoms, lattice volume = 884.245 Å³
Starting moments: Σ|m| = 33 μB on 33 of 33 sites
SCF iter   1: F=-33360.002483 eV  dr2=1.31e1  M=0.000 μB ∫|m|=4.978 μB
SCF iter   2: F=-33363.662492 eV  dr2=5.34e0  M=0.000 μB ∫|m|=4.050 μB
SCF iter  10: F=-33366.261240 eV  dr2=1.99e-5  M=0.000 μB ∫|m|=0.030 μB
SCF iter  18: F=-33366.261299 eV  dr2=1.17e-11  M=0.000 μB ∫|m|=0.000 μB
SCF converged after 18 iterations
Magnetization: 0.0000 μB (102.0000 up, 102.0000 down)
Absolute magnetization: 0.0001 μB (∫|ρ↑−ρ↓|, with the PAW one-centre terms)
E sigma→0 (E₀):  -33366.261299 eV

Our DFT code, spin-polarised r²SCAN, polymorph S11, seeded moments: opposed 2 (some lines and columns)
Crystal: 33 atoms, lattice volume = 884.245 Å³
Starting moments: Σ|m| = 33 μB on 33 of 33 sites
SCF iter   1: F=-33360.205243 eV  dr2=1.31e1  M=0.000 μB ∫|m|=4.113 μB
SCF iter   2: F=-33363.774431 eV  dr2=5.35e0  M=0.000 μB ∫|m|=3.329 μB
SCF iter  10: F=-33366.261259 eV  dr2=1.29e-5  M=0.000 μB ∫|m|=0.025 μB
SCF iter  18: F=-33366.261299 eV  dr2=1.28e-11  M=0.000 μB ∫|m|=0.000 μB
SCF converged after 18 iterations
Magnetization: 0.0000 μB (102.0000 up, 102.0000 down)
Absolute magnetization: 0.0000 μB (∫|ρ↑−ρ↓|, with the PAW one-centre terms)
E sigma→0 (E₀):  -33366.261299 eV

Our DFT code, spin-polarised r²SCAN, polymorph S13, seeded moments: parallel (some lines and columns)
Crystal: 33 atoms, lattice volume = 852.991 Å³
Starting moments: Σ|m| = 33 μB on 33 of 33 sites
SCF iter   1: F=-33360.598835 eV  dr2=1.36e1  M=0.000 μB ∫|m|=2.257 μB
SCF iter   2: F=-33364.119125 eV  dr2=5.39e0  M=0.000 μB ∫|m|=1.786 μB
SCF iter  10: F=-33366.203449 eV  dr2=2.44e-6  M=0.000 μB ∫|m|=0.034 μB
SCF iter  18: F=-33366.203503 eV  dr2=6.05e-12  M=0.000 μB ∫|m|=0.000 μB
SCF converged after 18 iterations
Magnetization: 0.0000 μB (102.0000 up, 102.0000 down)
Absolute magnetization: 0.0000 μB (∫|ρ↑−ρ↓|, with the PAW one-centre terms)
E sigma→0 (E₀):  -33366.203503 eV

Our DFT code, spin-polarised r²SCAN, polymorph S13, seeded moments: opposed 1 (some lines and columns)
Crystal: 33 atoms, lattice volume = 852.991 Å³
Starting moments: Σ|m| = 33 μB on 33 of 33 sites
SCF iter   1: F=-33359.722753 eV  dr2=1.37e1  M=0.000 μB ∫|m|=4.578 μB
SCF iter   2: F=-33363.609273 eV  dr2=5.44e0  M=0.000 μB ∫|m|=3.703 μB
SCF iter  10: F=-33366.203451 eV  dr2=3.33e-6  M=0.000 μB ∫|m|=0.031 μB
SCF iter  18: F=-33366.203503 eV  dr2=8.72e-12  M=0.000 μB ∫|m|=0.000 μB
SCF converged after 18 iterations
Magnetization: 0.0000 μB (102.0000 up, 102.0000 down)
Absolute magnetization: 0.0000 μB (∫|ρ↑−ρ↓|, with the PAW one-centre terms)
E sigma→0 (E₀):  -33366.203503 eV

Our DFT code, spin-polarised r²SCAN, polymorph S13, seeded moments: opposed 2 (some lines and columns)
Crystal: 33 atoms, lattice volume = 852.991 Å³
Starting moments: Σ|m| = 33 μB on 33 of 33 sites
SCF iter   1: F=-33359.877990 eV  dr2=1.36e1  M=0.000 μB ∫|m|=4.288 μB
SCF iter   2: F=-33363.660498 eV  dr2=5.43e0  M=0.000 μB ∫|m|=3.488 μB
SCF iter  10: F=-33366.203412 eV  dr2=5.38e-6  M=0.000 μB ∫|m|=0.041 μB
SCF iter  18: F=-33366.203503 eV  dr2=9.84e-12  M=0.000 μB ∫|m|=0.000 μB
SCF converged after 18 iterations
Magnetization: 0.0000 μB (102.0000 up, 102.0000 down)
Absolute magnetization: 0.0001 μB (∫|ρ↑−ρ↓|, with the PAW one-centre terms)
E sigma→0 (E₀):  -33366.203503 eV

Our DFT code, spin-polarised r²SCAN, polymorph S189, seeded moments: parallel (some lines and columns)
Crystal: 33 atoms, lattice volume = 856.547 Å³
Starting moments: Σ|m| = 33 μB on 33 of 33 sites
SCF iter   1: F=-33360.942369 eV  dr2=1.28e1  M=0.000 μB ∫|m|=2.305 μB
SCF iter   2: F=-33364.162144 eV  dr2=5.09e0  M=0.000 μB ∫|m|=1.818 μB
SCF iter  10: F=-33366.040030 eV  dr2=3.88e-6  M=0.000 μB ∫|m|=0.049 μB
SCF iter  18: F=-33366.040141 eV  dr2=6.27e-12  M=0.000 μB ∫|m|=0.000 μB
SCF converged after 18 iterations
Magnetization: 0.0000 μB (102.0000 up, 102.0000 down)
Absolute magnetization: 0.0000 μB (∫|ρ↑−ρ↓|, with the PAW one-centre terms)
E sigma→0 (E₀):  -33366.040141 eV

Our DFT code, spin-polarised r²SCAN, polymorph S189, seeded moments: opposed 1 (some lines and columns)
Crystal: 33 atoms, lattice volume = 856.547 Å³
Starting moments: Σ|m| = 33 μB on 33 of 33 sites
SCF iter   1: F=-33359.988171 eV  dr2=1.29e1  M=0.000 μB ∫|m|=4.816 μB
SCF iter   2: F=-33363.637659 eV  dr2=5.10e0  M=0.000 μB ∫|m|=3.913 μB
SCF iter  10: F=-33366.040020 eV  dr2=1.05e-5  M=0.000 μB ∫|m|=0.047 μB
SCF iter  18: F=-33366.040141 eV  dr2=2.94e-11  M=0.000 μB ∫|m|=0.000 μB
SCF converged after 18 iterations
Magnetization: 0.0000 μB (102.0000 up, 102.0000 down)
Absolute magnetization: 0.0001 μB (∫|ρ↑−ρ↓|, with the PAW one-centre terms)
E sigma→0 (E₀):  -33366.040141 eV

Our DFT code, spin-polarised r²SCAN, polymorph S189, seeded moments: opposed 2 (some lines and columns)
Crystal: 33 atoms, lattice volume = 856.547 Å³
Starting moments: Σ|m| = 33 μB on 33 of 33 sites
SCF iter   1: F=-33360.064994 eV  dr2=1.30e1  M=0.000 μB ∫|m|=4.407 μB
SCF iter   2: F=-33363.714273 eV  dr2=5.09e0  M=0.000 μB ∫|m|=3.533 μB
SCF iter  10: F=-33366.039935 eV  dr2=1.85e-5  M=0.000 μB ∫|m|=0.062 μB
SCF iter  19: F=-33366.040141 eV  dr2=8.44e-12  M=0.000 μB ∫|m|=0.000 μB
SCF converged after 19 iterations
Magnetization: 0.0000 μB (102.0000 up, 102.0000 down)
Absolute magnetization: 0.0000 μB (∫|ρ↑−ρ↓|, with the PAW one-centre terms)
E sigma→0 (E₀):  -33366.040141 eV

Our DFT code, spin-polarised r²SCAN, polymorph S57, seeded moments: parallel (some lines and columns)
Crystal: 33 atoms, lattice volume = 831.077 Å³
Starting moments: Σ|m| = 33 μB on 33 of 33 sites
SCF iter   1: F=-33360.918795 eV  dr2=1.29e1  M=0.000 μB ∫|m|=2.281 μB
SCF iter   2: F=-33364.041466 eV  dr2=5.31e0  M=0.000 μB ∫|m|=1.783 μB
SCF iter   9: F=-33366.052224 eV  dr2=1.33e-5  M=0.000 μB ∫|m|=0.117 μB
SCF iter  17: F=-33366.052861 eV  dr2=3.74e-11  M=0.000 μB ∫|m|=0.000 μB
SCF converged after 17 iterations
Magnetization: 0.0000 μB (102.0000 up, 102.0000 down)
Absolute magnetization: 0.0001 μB (∫|ρ↑−ρ↓|, with the PAW one-centre terms)
E sigma→0 (E₀):  -33366.052861 eV

Our DFT code, spin-polarised r²SCAN, polymorph S57, seeded moments: opposed 1 (some lines and columns)
Crystal: 33 atoms, lattice volume = 831.077 Å³
Starting moments: Σ|m| = 33 μB on 33 of 33 sites
SCF iter   1: F=-33359.899073 eV  dr2=1.32e1  M=0.000 μB ∫|m|=4.579 μB
SCF iter   2: F=-33363.548155 eV  dr2=5.32e0  M=0.000 μB ∫|m|=3.718 μB
SCF iter  10: F=-33366.052819 eV  dr2=3.00e-6  M=0.000 μB ∫|m|=0.028 μB
SCF iter  18: F=-33366.052861 eV  dr2=8.80e-12  M=0.000 μB ∫|m|=0.000 μB
SCF converged after 18 iterations
Magnetization: 0.0000 μB (102.0000 up, 102.0000 down)
Absolute magnetization: 0.0000 μB (∫|ρ↑−ρ↓|, with the PAW one-centre terms)
E sigma→0 (E₀):  -33366.052861 eV

Our DFT code, spin-polarised r²SCAN, polymorph S57, seeded moments: opposed 2 (some lines and columns)
Crystal: 33 atoms, lattice volume = 831.077 Å³
Starting moments: Σ|m| = 33 μB on 33 of 33 sites
SCF iter   1: F=-33360.033796 eV  dr2=1.31e1  M=0.000 μB ∫|m|=4.081 μB
SCF iter   2: F=-33363.645509 eV  dr2=5.29e0  M=0.000 μB ∫|m|=3.308 μB
SCF iter  10: F=-33366.052807 eV  dr2=4.22e-6  M=0.000 μB ∫|m|=0.030 μB
SCF iter  18: F=-33366.052861 eV  dr2=7.45e-12  M=0.000 μB ∫|m|=0.000 μB
SCF converged after 18 iterations
Magnetization: 0.0000 μB (102.0000 up, 102.0000 down)
Absolute magnetization: 0.0001 μB (∫|ρ↑−ρ↓|, with the PAW one-centre terms)
E sigma→0 (E₀):  -33366.052861 eV

Our DFT code, spin-polarised r²SCAN, polymorph S73, seeded moments: parallel (some lines and columns)
Crystal: 33 atoms, lattice volume = 870.873 Å³
Starting moments: Σ|m| = 33 μB on 33 of 33 sites
SCF iter   1: F=-33360.508834 eV  dr2=1.37e1  M=0.000 μB ∫|m|=2.266 μB
SCF iter   2: F=-33364.105410 eV  dr2=5.40e0  M=0.000 μB ∫|m|=1.791 μB
SCF iter   9: F=-33366.190524 eV  dr2=1.46e-5  M=0.000 μB ∫|m|=0.118 μB
SCF iter  17: F=-33366.191166 eV  dr2=8.69e-11  M=0.000 μB ∫|m|=0.000 μB
SCF converged after 17 iterations
Magnetization: 0.0000 μB (102.0000 up, 102.0000 down)
Absolute magnetization: 0.0001 μB (∫|ρ↑−ρ↓|, with the PAW one-centre terms)
E sigma→0 (E₀):  -33366.191166 eV

Our DFT code, spin-polarised r²SCAN, polymorph S73, seeded moments: opposed 1 (some lines and columns)
Crystal: 33 atoms, lattice volume = 870.873 Å³
Starting moments: Σ|m| = 33 μB on 33 of 33 sites
SCF iter   1: F=-33359.567858 eV  dr2=1.39e1  M=0.000 μB ∫|m|=4.605 μB
SCF iter   2: F=-33363.599391 eV  dr2=5.44e0  M=0.000 μB ∫|m|=3.717 μB
SCF iter  10: F=-33366.191113 eV  dr2=7.03e-6  M=0.000 μB ∫|m|=0.030 μB
SCF iter  18: F=-33366.191166 eV  dr2=3.86e-12  M=0.000 μB ∫|m|=0.000 μB
SCF converged after 18 iterations
Magnetization: 0.0000 μB (102.0000 up, 102.0000 down)
Absolute magnetization: 0.0000 μB (∫|ρ↑−ρ↓|, with the PAW one-centre terms)
E sigma→0 (E₀):  -33366.191166 eV

Our DFT code, spin-polarised r²SCAN, polymorph S73, seeded moments: opposed 2 (some lines and columns)
Crystal: 33 atoms, lattice volume = 870.873 Å³
Starting moments: Σ|m| = 33 μB on 33 of 33 sites
SCF iter   1: F=-33359.832349 eV  dr2=1.38e1  M=0.000 μB ∫|m|=4.097 μB
SCF iter   2: F=-33363.670832 eV  dr2=5.45e0  M=0.000 μB ∫|m|=3.322 μB
SCF iter  10: F=-33366.191109 eV  dr2=8.79e-6  M=0.000 μB ∫|m|=0.031 μB
SCF iter  18: F=-33366.191166 eV  dr2=5.15e-12  M=0.000 μB ∫|m|=0.000 μB
SCF converged after 18 iterations
Magnetization: 0.0000 μB (102.0000 up, 102.0000 down)
Absolute magnetization: 0.0001 μB (∫|ρ↑−ρ↓|, with the PAW one-centre terms)
E sigma→0 (E₀):  -33366.191166 eV

Our DFT code, spin-polarised r²SCAN, polymorph S79, seeded moments: parallel (some lines and columns)
Crystal: 33 atoms, lattice volume = 859.874 Å³
Starting moments: Σ|m| = 33 μB on 33 of 33 sites
SCF iter   1: F=-33360.490991 eV  dr2=1.38e1  M=0.000 μB ∫|m|=2.277 μB
SCF iter   2: F=-33363.974821 eV  dr2=5.56e0  M=0.000 μB ∫|m|=1.792 μB
SCF iter  10: F=-33366.121426 eV  dr2=2.08e-6  M=0.000 μB ∫|m|=0.034 μB
SCF iter  18: F=-33366.121481 eV  dr2=4.67e-12  M=0.000 μB ∫|m|=0.000 μB
SCF converged after 18 iterations
Magnetization: 0.0000 μB (102.0000 up, 102.0000 down)
Absolute magnetization: 0.0000 μB (∫|ρ↑−ρ↓|, with the PAW one-centre terms)
E sigma→0 (E₀):  -33366.121481 eV

Our DFT code, spin-polarised r²SCAN, polymorph S79, seeded moments: opposed 1 (some lines and columns)
Crystal: 33 atoms, lattice volume = 859.874 Å³
Starting moments: Σ|m| = 33 μB on 33 of 33 sites
SCF iter   1: F=-33359.483902 eV  dr2=1.40e1  M=0.000 μB ∫|m|=4.583 μB
SCF iter   2: F=-33363.487134 eV  dr2=5.57e0  M=0.000 μB ∫|m|=3.702 μB
SCF iter  10: F=-33366.121434 eV  dr2=4.48e-6  M=0.000 μB ∫|m|=0.029 μB
SCF iter  18: F=-33366.121481 eV  dr2=8.33e-12  M=0.000 μB ∫|m|=0.000 μB
SCF converged after 18 iterations
Magnetization: 0.0000 μB (102.0000 up, 102.0000 down)
Absolute magnetization: 0.0000 μB (∫|ρ↑−ρ↓|, with the PAW one-centre terms)
E sigma→0 (E₀):  -33366.121481 eV

Our DFT code, spin-polarised r²SCAN, polymorph S79, seeded moments: opposed 2 (some lines and columns)
Crystal: 33 atoms, lattice volume = 859.874 Å³
Starting moments: Σ|m| = 33 μB on 33 of 33 sites
SCF iter   1: F=-33359.640696 eV  dr2=1.39e1  M=0.000 μB ∫|m|=4.296 μB
SCF iter   2: F=-33363.524241 eV  dr2=5.57e0  M=0.000 μB ∫|m|=3.482 μB
SCF iter  10: F=-33366.121439 eV  dr2=5.24e-6  M=0.000 μB ∫|m|=0.027 μB
SCF iter  18: F=-33366.121481 eV  dr2=7.10e-12  M=0.000 μB ∫|m|=0.000 μB
SCF converged after 18 iterations
Magnetization: 0.0000 μB (102.0000 up, 102.0000 down)
Absolute magnetization: 0.0000 μB (∫|ρ↑−ρ↓|, with the PAW one-centre terms)
E sigma→0 (E₀):  -33366.121481 eV

Our DFT code, spin-polarised r²SCAN, polymorph S8, seeded moments: parallel (some lines and columns)
Crystal: 33 atoms, lattice volume = 805.536 Å³
Starting moments: Σ|m| = 33 μB on 33 of 33 sites
SCF iter   1: F=-33361.342593 eV  dr2=1.23e1  M=0.000 μB ∫|m|=2.306 μB
SCF iter   2: F=-33364.290956 eV  dr2=4.99e0  M=0.000 μB ∫|m|=1.812 μB
SCF iter  10: F=-33366.108775 eV  dr2=2.82e-6  M=0.000 μB ∫|m|=0.054 μB
SCF iter  18: F=-33366.108908 eV  dr2=3.21e-12  M=0.000 μB ∫|m|=0.000 μB
SCF converged after 18 iterations
Magnetization: 0.0000 μB (102.0000 up, 102.0000 down)
Absolute magnetization: 0.0000 μB (∫|ρ↑−ρ↓|, with the PAW one-centre terms)
E sigma→0 (E₀):  -33366.108908 eV

Our DFT code, spin-polarised r²SCAN, polymorph S8, seeded moments: opposed 1 (some lines and columns)
Crystal: 33 atoms, lattice volume = 805.536 Å³
Starting moments: Σ|m| = 33 μB on 33 of 33 sites
SCF iter   1: F=-33360.320672 eV  dr2=1.24e1  M=0.000 μB ∫|m|=4.952 μB
SCF iter   2: F=-33363.760821 eV  dr2=5.00e0  M=0.000 μB ∫|m|=4.007 μB
SCF iter  10: F=-33366.108738 eV  dr2=1.55e-5  M=0.000 μB ∫|m|=0.057 μB
SCF iter  19: F=-33366.108908 eV  dr2=8.09e-12  M=0.000 μB ∫|m|=0.000 μB
SCF converged after 19 iterations
Magnetization: 0.0000 μB (102.0000 up, 102.0000 down)
Absolute magnetization: 0.0000 μB (∫|ρ↑−ρ↓|, with the PAW one-centre terms)
E sigma→0 (E₀):  -33366.108908 eV

Our DFT code, spin-polarised r²SCAN, polymorph S8, seeded moments: opposed 2 (some lines and columns)
Crystal: 33 atoms, lattice volume = 805.536 Å³
Starting moments: Σ|m| = 33 μB on 33 of 33 sites
SCF iter   1: F=-33360.496294 eV  dr2=1.24e1  M=0.000 μB ∫|m|=4.125 μB
SCF iter   2: F=-33363.881377 eV  dr2=4.99e0  M=0.000 μB ∫|m|=3.345 μB
SCF iter  10: F=-33366.108818 eV  dr2=4.39e-6  M=0.000 μB ∫|m|=0.037 μB
SCF iter  18: F=-33366.108908 eV  dr2=2.12e-11  M=0.000 μB ∫|m|=0.000 μB
SCF converged after 18 iterations
Magnetization: 0.0000 μB (102.0000 up, 102.0000 down)
Absolute magnetization: 0.0000 μB (∫|ρ↑−ρ↓|, with the PAW one-centre terms)
E sigma→0 (E₀):  -33366.108908 eV

Our DFT code, spin-polarised r²SCAN, polymorph S9, seeded moments: parallel (some lines and columns)
Crystal: 33 atoms, lattice volume = 882.850 Å³
Starting moments: Σ|m| = 33 μB on 33 of 33 sites
SCF iter   1: F=-33360.838303 eV  dr2=1.32e1  M=0.000 μB ∫|m|=2.188 μB
SCF iter   2: F=-33364.171843 eV  dr2=5.40e0  M=0.000 μB ∫|m|=1.744 μB
SCF iter  10: F=-33366.267447 eV  dr2=5.68e-6  M=0.000 μB ∫|m|=0.037 μB
SCF iter  18: F=-33366.267514 eV  dr2=9.57e-12  M=0.000 μB ∫|m|=0.000 μB
SCF converged after 18 iterations
Magnetization: 0.0000 μB (102.0000 up, 102.0000 down)
Absolute magnetization: 0.0000 μB (∫|ρ↑−ρ↓|, with the PAW one-centre terms)
E sigma→0 (E₀):  -33366.267514 eV

Our DFT code, spin-polarised r²SCAN, polymorph S9, seeded moments: opposed 1 (some lines and columns)
Crystal: 33 atoms, lattice volume = 882.850 Å³
Starting moments: Σ|m| = 33 μB on 33 of 33 sites
SCF iter   1: F=-33359.943371 eV  dr2=1.33e1  M=0.000 μB ∫|m|=4.646 μB
SCF iter   2: F=-33363.657504 eV  dr2=5.42e0  M=0.000 μB ∫|m|=3.771 μB
SCF iter  10: F=-33366.267472 eV  dr2=1.60e-5  M=0.000 μB ∫|m|=0.025 μB
SCF iter  18: F=-33366.267514 eV  dr2=9.75e-12  M=0.000 μB ∫|m|=0.000 μB
SCF converged after 18 iterations
Magnetization: 0.0000 μB (102.0000 up, 102.0000 down)
Absolute magnetization: 0.0001 μB (∫|ρ↑−ρ↓|, with the PAW one-centre terms)
E sigma→0 (E₀):  -33366.267514 eV

Our DFT code, spin-polarised r²SCAN, polymorph S9, seeded moments: opposed 2 (some lines and columns)
Crystal: 33 atoms, lattice volume = 882.850 Å³
Starting moments: Σ|m| = 33 μB on 33 of 33 sites
SCF iter   1: F=-33360.091326 eV  dr2=1.33e1  M=0.000 μB ∫|m|=4.083 μB
SCF iter   2: F=-33363.735718 eV  dr2=5.43e0  M=0.000 μB ∫|m|=3.310 μB
SCF iter  10: F=-33366.267462 eV  dr2=1.01e-5  M=0.000 μB ∫|m|=0.029 μB
SCF iter  18: F=-33366.267514 eV  dr2=1.30e-11  M=0.000 μB ∫|m|=0.000 μB
SCF converged after 18 iterations
Magnetization: 0.0000 μB (102.0000 up, 102.0000 down)
Absolute magnetization: 0.0001 μB (∫|ρ↑−ρ↓|, with the PAW one-centre terms)
E sigma→0 (E₀):  -33366.267514 eV
